# A pull to the peak of the stress for Ge: MgGa2Ge20

Its self-consistent runs, the preliminary ones and those for corrections included. Energies and band edges depend on the cutoff and k-points, and different programs and functionals share no zero. A gap that is reported also takes in k-points off these meshes
| Program | Functional | Cutoff (eV) | Cell | Å³/atom | k-points | Energy (eV) | Band edges on its mesh (eV) | Pressure (GPa) | Largest force (eV/Å) |
| --- | --- | --- | --- | --- | --- | --- | --- | --- | --- |
| Our DFT code | r2scan+rvv10 | 500 | Ge2 | 22.602 | 22 | −8603.37706 | 8.3875 8.8470 | −0.022 | 0.0000 |
| Our DFT code | r2scan+rvv10 | 500 | Ge2 | 22.602 | 45 | −8603.37890 | 8.3875 8.8360 | 0.011 | 0.0000 |
| Our DFT code | r2scan+rvv10 | 500 | Ge2 | 22.700 | 85 | −8603.37236 | 8.3675 8.7372 | −0.337 | 0.0001 |
| Our DFT code | r2scan+rvv10 | 500 | Ge2 | 23.024 | 85 | −8603.37064 | 8.1594 8.4223 | −1.332 | 0.0000 |
| Our DFT code | r2scan+rvv10 | 500 | Ge2 | 22.759 | 85 | −8603.37245 | 8.3289 8.6797 | −0.525 | 0.0001 |
| Our DFT code | r2scan+rvv10 | 500 | Ge2 | 23.223 | 85 | −8603.34114 | 8.1576 8.1576 | −1.747 | 0.0012 |
| Our DFT code | r2scan+rvv10 | 500 | Ge2 | 23.223 | 891 | −8603.34632 | 8.1564 8.1564 | −1.751 | 0.0021 |
| Our DFT code | r2scan+rvv10 | 500 | Ge2 | 23.278 | 891 | −8603.34640 | 8.1209 8.1210 | −1.903 | 0.0000 |
| Our DFT code | r2scan+rvv10 | 500 | Ge2 | 23.956 | 891 | −8603.25576 |  | −3.296 | 0.0005 |
| Our DFT code | r2scan+rvv10 | 500 | Ge2 | 24.009 | 891 | −8603.25582 |  | −3.434 | 0.0092 |
| Our DFT code | r2scan+rvv10 | 500 | Ge2 | 24.730 | 891 | −8603.12285 |  | −4.364 | 0.0001 |
| Our DFT code | r2scan+rvv10 | 500 | Ge2 | 24.770 | 891 | −8603.12289 |  | −4.457 | 0.0059 |
| Our DFT code | r2scan+rvv10 | 500 | Ge2 | 25.522 | 891 | −8602.96518 |  | −4.937 | 0.0147 |
| Our DFT code | r2scan+rvv10 | 500 | Ge2 | 26.265 | 891 | −8602.79908 |  | −4.992 | 0.0090 |
| Our DFT code | r2scan+rvv10 | 500 | Ge2 | 27.000 | 891 | −8602.63929 |  | −4.472 | 0.0112 |
| Our DFT code | r2scan+rvv10 | 500 | Ge2 | 27.077 | 891 | −8602.63958 |  | −4.515 | 0.0157 |
| Our DFT code | r2scan+rvv10 | 500 | Ge2 | 27.168 | 891 | −8602.64031 |  | −4.248 | 0.0028 |
| Our DFT code | r2scan+rvv10 | 500 | Ge2 | 27.766 | 891 | −8602.63793 |  | −4.882 | 0.0024 |
| Our DFT code | r2scan+rvv10 | 500 | Ge2 | 27.289 | 891 | −8602.64063 |  | −4.348 | 0.0013 |
| Our DFT code | r2scan+rvv10 | 500 | Ge2 | 26.776 | 891 | −8602.71731 |  | −5.068 | 0.0094 |
| Our DFT code | r2scan+rvv10 | 500 | Ge2 | 26.690 | 891 | −8602.71747 |  | −4.906 | 0.0031 |
